# Ordering by a cluster expansion and Monte Carlo: AlAg10B5Se6S8

DFT here is VASP in r²SCAN+rVV10.

## The cells

The lattice of AlAg10B5Se6S8 (F2), in its primitive cell (Å, degrees and fractional coordinates), with the shared sites' fillings B 0.833, Al 0.167; S 0.571, Se 0.429
P1; a 8.401, b 12.016, c 12.894, α 108.2, β 98.9, γ 101.8
S/Se 0.326 0.026 0.063
S/Se 0.385 0.932 0.583
S/Se 0.777 0.826 0.820
S/Se 0.245 0.022 0.377
S/Se 0.761 0.189 0.289
S/Se 0.607 0.898 0.085
S/Se 0.138 0.130 0.609
B/Al 0.330 0.071 0.545
Ag 0.673 0.907 0.580
Ag 0.768 0.129 0.513
Ag 0.095 0.178 0.356
B/Al 0.816 0.007 0.871
Ag 0.496 0.737 0.692
B/Al 0.081 0.090 0.737
Ag 0.902 0.890 0.056
S/Se 0.540 0.213 0.600
S/Se 0.719 0.935 0.348
S/Se 0.846 0.768 0.504
S/Se 0.197 0.002 0.807
S/Se 0.585 0.035 0.891
S/Se 0.854 0.094 0.759
S/Se 0.498 0.572 0.504
Ag 0.410 0.834 0.371
Ag 0.995 0.786 0.704
B/Al 0.043 0.491 0.503
Ag 0.974 0.848 0.306
B/Al 0.683 0.010 0.237
Ag 0.480 0.181 0.353
Ag 0.870 0.531 0.740
B/Al 0.720 0.592 0.455
S/Se 0.827 0.489 0.529
S/Se 0.850 0.420 0.024
S/Se 0.264 0.329 0.282
S/Se 0.655 0.536 0.852
S/Se 0.244 0.690 0.765
S/Se 0.146 0.397 0.575
S/Se 0.568 0.605 0.084
B/Al 0.770 0.572 0.019
Ag 0.145 0.410 0.087
Ag 0.212 0.613 0.014
Ag 0.136 0.764 0.489
B/Al 0.317 0.506 0.362
Ag 0.878 0.282 0.154
B/Al 0.561 0.583 0.219
Ag 0.460 0.380 0.553
S/Se 0.982 0.716 0.097
S/Se 0.128 0.439 0.834
S/Se 0.310 0.272 0.987
S/Se 0.715 0.520 0.288
S/Se 0.103 0.541 0.387
S/Se 0.360 0.604 0.262
S/Se 0.986 0.092 0.017
Ag 0.594 0.256 0.968
Ag 0.519 0.304 0.198
B/Al 0.521 0.997 0.013
Ag 0.417 0.345 0.810
B/Al 0.193 0.513 0.734
Ag 0.092 0.775 0.927
Ag 0.780 0.309 0.802
B/Al 0.201 0.099 0.965

The last line of VASP's OSZICAR on the fine mesh, in eV for the primitive cell
F2-1, 60 atoms: 1 F= -.77500542E+03 E0= -.77500542E+03  d E =-.307566E-40
F2-37, 60 atoms: 1 F= -.77478258E+03 E0= -.77478258E+03  d E =-.130486E-42
F2-253, 60 atoms: 1 F= -.77456915E+03 E0= -.77456915E+03  d E =-.982967E-44
F2-476, 60 atoms: 1 F= -.77431087E+03 E0= -.77431087E+03  d E =-.881829E-74
O5, 60 atoms: 1 F= -.77395613E+03 E0= -.77395613E+03  d E =-.223538E-82
O6, 60 atoms: 1 F= -.77294725E+03 E0= -.77294725E+03  d E =-.224626E-43
O7, 60 atoms: 1 F= -.77292524E+03 E0= -.77292524E+03  d E =-.355094E-79
O8, 60 atoms: 1 F= -.77286923E+03 E0= -.77286923E+03  d E =-.607052E-57
O9, 60 atoms: 1 F= -.77286481E+03 E0= -.77286481E+03  d E =-.156512E-19
O10, 60 atoms: 1 F= -.77280220E+03 E0= -.77280220E+03  d E =-.624326E-58
O11, 60 atoms: 1 F= -.77263712E+03 E0= -.77263712E+03  d E =-.991971E-48
O12, 60 atoms: 1 F= -.77249418E+03 E0= -.77249418E+03  d E =-.993673E-73
O13, 60 atoms: 1 F= -.77244237E+03 E0= -.77244237E+03  d E =-.400132E-44

Orderings in DFT, in meV per atom from the lowest. Those without an earlier name are named O with their rank
| Ordering | Atoms | Space group | Volume (Å³/atom) | Gap in r²SCAN+rVV10 (eV) | DFT | Predicted with it left out |
| --- | --- | --- | --- | --- | --- | --- |
| F2-1 | 60 | P1 | 19.65 | 1.189 | 0.00 | 2.45 |
| F2-37 | 60 | P1 | 19.69 | 1.185 | 3.71 | 4.71 |
| F2-253 | 60 | P1 | 19.71 | 1.159 | 7.27 | 5.78 |
| F2-476 | 60 | P1 | 19.70 | 1.241 | 11.58 | 12.03 |
| O5 | 60 | P1 | 19.84 | 1.125 | 17.49 | 15.38 |
| O6 | 60 | P1 | 19.94 | 1.002 | 34.30 | 37.58 |
| O7 | 60 | P1 | 19.74 | 1.215 | 34.67 | 34.00 |
| O8 | 60 | P1 | 19.69 | 1.111 | 35.60 | 36.61 |
| O9 | 60 | P1 | 19.78 | 0.895 | 35.68 | 32.65 |
| O10 | 60 | P1 | 19.91 | 1.137 | 36.72 | 35.57 |
| O11 | 60 | P1 | 19.95 | 1.169 | 39.47 | 43.48 |
| O12 | 60 | P1 | 20.11 | 1.138 | 41.85 | 41.06 |
| O13 | 60 | P1 | 19.91 | 1.246 | 42.72 | 40.40 |

## The lowest new orderings as DFT relaxed them

## Every temperature

Canonical Monte Carlo (mchammer), cooling 16 boxes of 6×4×2 cells with 1920 shared sites, for about 76 kept sweeps at each temperature. Energies are from the lowest ordering in DFT, and ± is the standard error over the boxes. Vibrations are left out. The random limit has 55.09 meV per atom (± 1.87 over refits). That ± is of its height over the lowest ordering's fitted energy. The limit has an entropy of 0.4088 k per atom, from which the rest is integrated. Its error grows on cooling, and can take it below zero
| T (K) | Energy (meV/atom) | Heat capacity (k per shared site) | Entropy (k/atom) | Free energy (meV/atom) |
| --- | --- | --- | --- | --- |
| 40000 | 53.80 ± 0.06 | 0.001 ± 0.000 | 0.4086 | −1354.67 |
| 16000 | 50.80 ± 0.05 | 0.005 ± 0.000 | 0.4071 | −510.49 |
| 9000 | 46.93 ± 0.07 | 0.017 ± 0.001 | 0.4032 | −265.77 |
| 6000 | 42.50 ± 0.06 | 0.038 ± 0.002 | 0.3961 | −162.27 |
| 4000 | 36.22 ± 0.05 | 0.078 ± 0.003 | 0.3809 | −95.06 |
| 3000 | 30.55 ± 0.06 | 0.109 ± 0.005 | 0.3617 | −62.95 |
| 2400 | 25.76 ± 0.05 | 0.153 ± 0.009 | 0.3408 | −44.73 |
| 2000 | 21.94 ± 0.05 | 0.176 ± 0.006 | 0.3205 | −33.30 |
| 1700 | 18.56 ± 0.03 | 0.198 ± 0.006 | 0.2991 | −25.27 |
| 1528 | 16.53 ± 0.02 | 0.216 ± 0.004 | 0.2845 | −20.93 |
| 1450 | 15.58 ± 0.02 | 0.216 ± 0.004 | 0.2771 | −19.05 |
| 1410 | 15.10 ± 0.03 | 0.213 ± 0.005 | 0.2732 | −18.10 |
| 1352 | 14.33 ± 0.02 | 0.213 ± 0.005 | 0.2667 | −16.75 |
| 1293 | 13.57 ± 0.02 | 0.218 ± 0.006 | 0.2601 | −15.41 |
| 1234 | 12.81 ± 0.02 | 0.221 ± 0.005 | 0.2531 | −14.10 |
| 1200 | 12.38 ± 0.02 | 0.222 ± 0.004 | 0.2490 | −13.37 |
| 1175 | 12.10 ± 0.01 | 0.222 ± 0.006 | 0.2463 | −12.83 |
| 1117 | 11.35 ± 0.02 | 0.221 ± 0.007 | 0.2386 | −11.62 |
| 1050 | 10.48 ± 0.02 | 0.220 ± 0.005 | 0.2293 | −10.27 |
| 999 | 9.82 ± 0.02 | 0.226 ± 0.007 | 0.2219 | −9.28 |
| 940 | 9.08 ± 0.02 | 0.205 ± 0.005 | 0.2130 | −8.17 |
| 900 | 8.60 ± 0.01 | 0.209 ± 0.007 | 0.2069 | −7.45 |
| 780 | 7.08 ± 0.02 | 0.200 ± 0.008 | 0.1858 | −5.41 |
| 680 | 5.94 ± 0.03 | 0.194 ± 0.016 | 0.1676 | −3.88 |
| 600 | 4.99 ± 0.02 | 0.168 ± 0.008 | 0.1504 | −2.78 |
| 520 | 4.23 ± 0.03 | 0.139 ± 0.008 | 0.1344 | −1.80 |
| 450 | 3.62 ± 0.02 | 0.130 ± 0.008 | 0.1199 | −1.03 |
| 390 | 3.14 ± 0.02 | 0.105 ± 0.006 | 0.1065 | −0.44 |
| 340 | 2.84 ± 0.01 | 0.099 ± 0.009 | 0.0967 | 0.00 |
| 300 | 2.63 ± 0.01 | 0.079 ± 0.006 | 0.0892 | 0.32 |
| 260 | 2.46 ± 0.01 | 0.061 ± 0.006 | 0.0822 | 0.62 |
| 225 | 2.34 ± 0.01 | 0.052 ± 0.004 | 0.0762 | 0.86 |
| 195 | 2.23 ± 0.00 | 0.042 ± 0.003 | 0.0704 | 1.05 |
| 170 | 2.16 ± 0.00 | 0.042 ± 0.003 | 0.0657 | 1.20 |
| 145 | 2.09 ± 0.00 | 0.042 ± 0.003 | 0.0609 | 1.33 |
| 125 | 2.04 ± 0.00 | 0.043 ± 0.003 | 0.0564 | 1.43 |
| 105 | 1.98 ± 0.00 | 0.046 ± 0.003 | 0.0505 | 1.53 |
| 90 | 1.94 ± 0.00 | 0.046 ± 0.004 | 0.0458 | 1.59 |
| 75 | 1.90 ± 0.00 | 0.046 ± 0.005 | 0.0389 | 1.64 |
| 62 | 1.85 ± 0.00 | 0.044 ± 0.006 | 0.0310 | 1.68 |
| 50 | 1.81 ± 0.00 | 0.039 ± 0.004 | 0.0218 | 1.71 |
| 40 | 1.78 ± 0.00 | 0.026 ± 0.005 | 0.0151 | 1.73 |

Order of B/Al in those boxes. α is the Warren–Cowley parameter of a shell, with its number of neighbours: negative where unlike neighbours are commoner than by chance. The strongest wave's share of the occupations' variance, and the correlation beyond a quarter of the box along each axis (a root mean square), are near 0 without long-range order. Both leave out the order that comes from each element's preference for kinds of site, which the next table has, so they are also 0 in a crystal that is fully ordered in that way
| T (K) | α at 2.91 Å (0.167) | α at 2.94 Å (0.167) | α at 2.95 Å (0.167) | α at 3.09 Å (0.167) | α at 3.11 Å (0.167) | Strongest wave | Far along a | Far along b | Far along c |
| --- | --- | --- | --- | --- | --- | --- | --- | --- | --- |
| 40000 | −0.065 | 0.059 | 0.080 | 0.016 | −0.006 | 0.067 | 0.05 | 0.05 | 0.05 |
| 16000 | −0.076 | 0.147 | 0.166 | 0.091 | −0.023 | 0.067 | 0.05 | 0.05 | 0.05 |
| 9000 | −0.084 | 0.239 | 0.305 | 0.156 | 0.018 | 0.066 | 0.05 | 0.05 | 0.04 |
| 6000 | −0.068 | 0.380 | 0.446 | 0.259 | 0.098 | 0.066 | 0.05 | 0.05 | 0.05 |
| 4000 | −0.026 | 0.572 | 0.629 | 0.415 | 0.152 | 0.062 | 0.04 | 0.04 | 0.05 |
| 3000 | 0.023 | 0.716 | 0.787 | 0.560 | 0.274 | 0.055 | 0.04 | 0.04 | 0.04 |
| 2400 | 0.078 | 0.808 | 0.877 | 0.666 | 0.395 | 0.048 | 0.04 | 0.04 | 0.04 |
| 2000 | 0.162 | 0.890 | 0.937 | 0.775 | 0.496 | 0.042 | 0.04 | 0.04 | 0.03 |
| 1700 | 0.270 | 0.934 | 0.971 | 0.838 | 0.613 | 0.035 | 0.03 | 0.03 | 0.03 |
| 1528 | 0.329 | 0.954 | 0.983 | 0.880 | 0.665 | 0.031 | 0.03 | 0.03 | 0.03 |
| 1450 | 0.368 | 0.965 | 0.986 | 0.901 | 0.695 | 0.029 | 0.02 | 0.02 | 0.03 |
| 1410 | 0.373 | 0.968 | 0.989 | 0.908 | 0.713 | 0.029 | 0.02 | 0.02 | 0.03 |
| 1352 | 0.407 | 0.976 | 0.990 | 0.921 | 0.735 | 0.027 | 0.02 | 0.02 | 0.02 |
| 1293 | 0.435 | 0.982 | 0.994 | 0.934 | 0.769 | 0.025 | 0.02 | 0.02 | 0.02 |
| 1234 | 0.480 | 0.983 | 0.995 | 0.941 | 0.793 | 0.023 | 0.02 | 0.02 | 0.02 |
| 1200 | 0.500 | 0.987 | 0.996 | 0.947 | 0.803 | 0.022 | 0.02 | 0.02 | 0.02 |
| 1175 | 0.512 | 0.988 | 0.996 | 0.952 | 0.818 | 0.022 | 0.02 | 0.02 | 0.02 |
| 1117 | 0.547 | 0.991 | 0.998 | 0.961 | 0.839 | 0.019 | 0.02 | 0.02 | 0.02 |
| 1050 | 0.593 | 0.993 | 0.998 | 0.968 | 0.864 | 0.017 | 0.02 | 0.02 | 0.02 |
| 999 | 0.624 | 0.995 | 0.999 | 0.974 | 0.884 | 0.016 | 0.01 | 0.01 | 0.01 |
| 940 | 0.662 | 0.997 | 1.000 | 0.980 | 0.899 | 0.014 | 0.01 | 0.01 | 0.01 |
| 900 | 0.685 | 0.997 | 0.999 | 0.982 | 0.916 | 0.013 | 0.01 | 0.01 | 0.01 |
| 780 | 0.787 | 0.999 | 1.000 | 0.992 | 0.956 | 0.008 | 0.01 | 0.01 | 0.01 |
| 680 | 0.841 | 0.999 | 1.000 | 0.997 | 0.978 | 0.006 | 0.00 | 0.00 | 0.00 |
| 600 | 0.919 | 1.000 | 1.000 | 0.999 | 0.990 | 0.002 | 0.00 | 0.00 | 0.00 |
| 520 | 0.946 | 1.000 | 1.000 | 0.999 | 0.993 | 0.001 | 0.00 | 0.00 | 0.00 |
| 450 | 0.975 | 1.000 | 1.000 | 1.000 | 0.998 | 0.000 | 0.00 | 0.00 | 0.00 |
| 390 | 0.993 | 1.000 | 1.000 | 1.000 | 0.999 | 0.000 | 0.00 | 0.00 | 0.00 |
| 340 | 1.000 | 1.000 | 1.000 | 1.000 | 1.000 | 0.000 | 0.00 | 0.00 | 0.00 |
| 300 | 0.995 | 1.000 | 1.000 | 1.000 | 1.000 | 0.000 | 0.00 | 0.00 | 0.00 |
| 260 | 0.995 | 1.000 | 1.000 | 1.000 | 1.000 | 0.000 | 0.00 | 0.00 | 0.00 |
| 225 | 0.995 | 1.000 | 1.000 | 1.000 | 1.000 | 0.000 | 0.00 | 0.00 | 0.00 |
| 195 | 1.000 | 1.000 | 1.000 | 1.000 | 1.000 | 0.000 | 0.00 | 0.00 | 0.00 |
| 170 | 1.000 | 1.000 | 1.000 | 1.000 | 1.000 | 0.000 | 0.00 | 0.00 | 0.00 |
| 145 | 1.000 | 1.000 | 1.000 | 1.000 | 1.000 | 0.000 | 0.00 | 0.00 | 0.00 |
| 125 | 1.000 | 1.000 | 1.000 | 1.000 | 1.000 | 0.000 | 0.00 | 0.00 | 0.00 |
| 105 | 1.000 | 1.000 | 1.000 | 1.000 | 1.000 | 0.000 | 0.00 | 0.00 | 0.00 |
| 90 | 1.000 | 1.000 | 1.000 | 1.000 | 1.000 | 0.000 | 0.00 | 0.00 | 0.00 |
| 75 | 1.000 | 1.000 | 1.000 | 1.000 | 1.000 | 0.000 | 0.00 | 0.00 | 0.00 |
| 62 | 1.000 | 1.000 | 1.000 | 1.000 | 1.000 | 0.000 | 0.00 | 0.00 | 0.00 |
| 50 | 1.000 | 1.000 | 1.000 | 1.000 | 1.000 | 0.000 | 0.00 | 0.00 | 0.00 |
| 40 | 1.000 | 1.000 | 1.000 | 1.000 | 1.000 | 0.000 | 0.00 | 0.00 | 0.00 |

Order of S/Se in those boxes. α is the Warren–Cowley parameter of a shell, with its number of neighbours: negative where unlike neighbours are commoner than by chance. The strongest wave's share of the occupations' variance, and the correlation beyond a quarter of the box along each axis (a root mean square), are near 0 without long-range order. Both leave out the order that comes from each element's preference for kinds of site, which the next table has, so they are also 0 in a crystal that is fully ordered in that way
| T (K) | α at 3.00 Å (0.0714) | α at 3.09 Å (0.143) | α at 3.10 Å (0.0714) | α at 3.13 Å (0.0714) | α at 3.13 Å (0.0714) | Strongest wave | Far along a | Far along b | Far along c |
| --- | --- | --- | --- | --- | --- | --- | --- | --- | --- |
| 40000 | −0.004 | 0.005 | 0.011 | 0.008 | 0.001 | 0.057 | 0.03 | 0.04 | 0.03 |
| 16000 | 0.028 | −0.001 | 0.035 | −0.016 | 0.007 | 0.057 | 0.03 | 0.04 | 0.03 |
| 9000 | 0.037 | −0.004 | 0.061 | 0.003 | 0.025 | 0.057 | 0.04 | 0.03 | 0.04 |
| 6000 | 0.053 | −0.001 | 0.094 | 0.018 | 0.048 | 0.056 | 0.03 | 0.04 | 0.03 |
| 4000 | 0.101 | −0.027 | 0.159 | 0.034 | 0.072 | 0.055 | 0.03 | 0.03 | 0.03 |
| 3000 | 0.139 | −0.044 | 0.253 | 0.037 | 0.123 | 0.053 | 0.03 | 0.03 | 0.03 |
| 2400 | 0.172 | −0.064 | 0.337 | 0.075 | 0.178 | 0.050 | 0.03 | 0.03 | 0.03 |
| 2000 | 0.205 | −0.082 | 0.446 | 0.079 | 0.222 | 0.047 | 0.03 | 0.03 | 0.03 |
| 1700 | 0.258 | −0.102 | 0.533 | 0.092 | 0.281 | 0.045 | 0.03 | 0.03 | 0.03 |
| 1528 | 0.294 | −0.104 | 0.592 | 0.096 | 0.328 | 0.043 | 0.03 | 0.03 | 0.03 |
| 1450 | 0.308 | −0.107 | 0.632 | 0.110 | 0.349 | 0.042 | 0.03 | 0.03 | 0.03 |
| 1410 | 0.326 | −0.115 | 0.645 | 0.112 | 0.353 | 0.042 | 0.03 | 0.03 | 0.03 |
| 1352 | 0.343 | −0.123 | 0.668 | 0.104 | 0.393 | 0.041 | 0.02 | 0.03 | 0.03 |
| 1293 | 0.358 | −0.130 | 0.703 | 0.108 | 0.412 | 0.040 | 0.03 | 0.02 | 0.02 |
| 1234 | 0.370 | −0.128 | 0.729 | 0.118 | 0.438 | 0.039 | 0.02 | 0.02 | 0.02 |
| 1200 | 0.377 | −0.134 | 0.742 | 0.121 | 0.447 | 0.039 | 0.02 | 0.02 | 0.02 |
| 1175 | 0.390 | −0.134 | 0.753 | 0.123 | 0.468 | 0.039 | 0.02 | 0.02 | 0.02 |
| 1117 | 0.409 | −0.138 | 0.782 | 0.129 | 0.490 | 0.038 | 0.02 | 0.02 | 0.02 |
| 1050 | 0.432 | −0.145 | 0.814 | 0.141 | 0.526 | 0.036 | 0.02 | 0.02 | 0.02 |
| 999 | 0.461 | −0.146 | 0.838 | 0.149 | 0.553 | 0.035 | 0.02 | 0.02 | 0.02 |
| 940 | 0.486 | −0.151 | 0.869 | 0.161 | 0.594 | 0.034 | 0.02 | 0.02 | 0.02 |
| 900 | 0.502 | −0.152 | 0.888 | 0.156 | 0.616 | 0.034 | 0.02 | 0.02 | 0.02 |
| 780 | 0.571 | −0.155 | 0.927 | 0.209 | 0.694 | 0.030 | 0.02 | 0.02 | 0.02 |
| 680 | 0.634 | −0.151 | 0.959 | 0.238 | 0.763 | 0.028 | 0.02 | 0.02 | 0.02 |
| 600 | 0.701 | −0.134 | 0.979 | 0.296 | 0.832 | 0.026 | 0.02 | 0.02 | 0.02 |
| 520 | 0.777 | −0.115 | 0.993 | 0.357 | 0.884 | 0.024 | 0.02 | 0.02 | 0.02 |
| 450 | 0.830 | −0.097 | 0.994 | 0.438 | 0.921 | 0.022 | 0.02 | 0.02 | 0.02 |
| 390 | 0.886 | −0.074 | 0.999 | 0.519 | 0.961 | 0.020 | 0.01 | 0.02 | 0.02 |
| 340 | 0.923 | −0.058 | 1.000 | 0.606 | 0.979 | 0.019 | 0.01 | 0.01 | 0.01 |
| 300 | 0.962 | −0.039 | 1.000 | 0.679 | 0.989 | 0.018 | 0.01 | 0.01 | 0.01 |
| 260 | 0.978 | −0.032 | 1.000 | 0.769 | 0.996 | 0.017 | 0.01 | 0.01 | 0.01 |
| 225 | 0.990 | −0.026 | 1.000 | 0.840 | 1.000 | 0.016 | 0.01 | 0.01 | 0.01 |
| 195 | 0.996 | −0.023 | 1.000 | 0.895 | 0.999 | 0.015 | 0.01 | 0.01 | 0.01 |
| 170 | 0.998 | −0.022 | 1.000 | 0.949 | 1.000 | 0.014 | 0.01 | 0.01 | 0.01 |
| 145 | 1.000 | −0.021 | 1.000 | 0.972 | 1.000 | 0.014 | 0.01 | 0.01 | 0.01 |
| 125 | 1.000 | −0.021 | 1.000 | 0.989 | 1.000 | 0.013 | 0.01 | 0.01 | 0.01 |
| 105 | 1.000 | −0.021 | 1.000 | 0.997 | 1.000 | 0.011 | 0.01 | 0.01 | 0.01 |
| 90 | 1.000 | −0.021 | 1.000 | 0.998 | 1.000 | 0.010 | 0.01 | 0.01 | 0.01 |
| 75 | 1.000 | −0.021 | 1.000 | 1.000 | 1.000 | 0.008 | 0.01 | 0.01 | 0.01 |
| 62 | 1.000 | −0.021 | 1.000 | 1.000 | 1.000 | 0.006 | 0.01 | 0.01 | 0.01 |
| 50 | 1.000 | −0.021 | 1.000 | 1.000 | 1.000 | 0.004 | 0.00 | 0.00 | 0.00 |
| 40 | 1.000 | −0.021 | 1.000 | 1.000 | 1.000 | 0.003 | 0.00 | 0.00 | 0.00 |

The three sizes side by side, as 2×2×2 / 4×2×2 / 6×4×2 cells, with about 2180 / 418 / 76 kept sweeps at each temperature. A larger box whose energy stays above a smaller one's may have fallen out of equilibrium, and its entropy is then too high
| T (K) | Energy (meV/atom) | Heat capacity (k per shared site) | Strongest wave of B/Al |
| --- | --- | --- | --- |
| 40000 | 53.77 / 53.70 / 53.80 | 0.00 / 0.00 / 0.00 | 0.20 / 0.16 / 0.07 |
| 16000 | 50.85 / 50.83 / 50.80 | 0.01 / 0.01 / 0.01 | 0.20 / 0.16 / 0.07 |
| 9000 | 46.80 / 46.83 / 46.93 | 0.02 / 0.02 / 0.02 | 0.20 / 0.16 / 0.07 |
| 6000 | 42.35 / 42.46 / 42.50 | 0.04 / 0.04 / 0.04 | 0.20 / 0.16 / 0.07 |
| 4000 | 36.01 / 36.13 / 36.22 | 0.08 / 0.08 / 0.08 | 0.18 / 0.15 / 0.06 |
| 3000 | 30.24 / 30.56 / 30.55 | 0.12 / 0.13 / 0.11 | 0.17 / 0.13 / 0.05 |
| 2400 | 25.63 / 25.67 / 25.76 | 0.15 / 0.16 / 0.15 | 0.14 / 0.11 / 0.05 |
| 2000 | 21.73 / 21.83 / 21.94 | 0.18 / 0.18 / 0.18 | 0.12 / 0.10 / 0.04 |
| 1700 | 18.35 / 18.48 / 18.56 | 0.20 / 0.20 / 0.20 | 0.10 / 0.08 / 0.04 |
| 1528 | 16.28 / 16.43 / 16.53 | 0.21 / 0.21 / 0.22 | 0.08 / 0.07 / 0.03 |
| 1450 | 15.37 / 15.50 / 15.58 | 0.22 / 0.21 / 0.22 | 0.07 / 0.06 / 0.03 |
| 1410 | 14.82 / 14.94 / 15.10 | 0.22 / 0.21 / 0.21 | 0.07 / 0.06 / 0.03 |
| 1352 | 14.16 / 14.25 / 14.33 | 0.22 / 0.23 / 0.21 | 0.06 / 0.06 / 0.03 |
| 1293 | 13.36 / 13.48 / 13.57 | 0.22 / 0.23 / 0.22 | 0.06 / 0.05 / 0.03 |
| 1234 | 12.61 / 12.78 / 12.81 | 0.23 / 0.22 / 0.22 | 0.05 / 0.05 / 0.02 |
| 1200 | 12.22 / 12.33 / 12.38 | 0.22 / 0.22 / 0.22 | 0.05 / 0.05 / 0.02 |
| 1175 | 11.84 / 12.01 / 12.10 | 0.22 / 0.23 / 0.22 | 0.04 / 0.04 / 0.02 |
| 1117 | 11.12 / 11.26 / 11.35 | 0.22 / 0.23 / 0.22 | 0.04 / 0.04 / 0.02 |
| 1050 | 10.24 / 10.40 / 10.48 | 0.22 / 0.22 / 0.22 | 0.03 / 0.03 / 0.02 |
| 999 | 9.59 / 9.73 / 9.82 | 0.22 / 0.22 / 0.23 | 0.03 / 0.03 / 0.02 |
| 940 | 8.87 / 9.01 / 9.08 | 0.22 / 0.22 / 0.20 | 0.02 / 0.03 / 0.01 |
| 900 | 8.34 / 8.48 / 8.60 | 0.21 / 0.22 / 0.21 | 0.02 / 0.02 / 0.01 |
| 780 | 6.83 / 7.03 / 7.08 | 0.21 / 0.20 / 0.20 | 0.01 / 0.01 / 0.01 |
| 680 | 5.70 / 5.81 / 5.94 | 0.20 / 0.19 / 0.19 | 0.00 / 0.01 / 0.01 |
| 600 | 4.84 / 4.93 / 4.99 | 0.17 / 0.18 / 0.17 | 0.00 / 0.00 / 0.00 |
| 520 | 4.09 / 4.17 / 4.23 | 0.15 / 0.16 / 0.14 | 0.00 / 0.00 / 0.00 |
| 450 | 3.55 / 3.56 / 3.62 | 0.13 / 0.13 / 0.13 | 0.00 / 0.00 / 0.00 |
| 390 | 3.12 / 3.13 / 3.14 | 0.11 / 0.12 / 0.10 | 0.00 / 0.00 / 0.00 |
| 340 | 2.82 / 2.83 / 2.84 | 0.10 / 0.10 / 0.10 | 0.00 / 0.00 / 0.00 |
| 300 | 2.62 / 2.62 / 2.63 | 0.08 / 0.08 / 0.08 | 0.00 / 0.00 / 0.00 |
| 260 | 2.45 / 2.45 / 2.46 | 0.07 / 0.07 / 0.06 | 0.00 / 0.00 / 0.00 |
| 225 | 2.32 / 2.33 / 2.34 | 0.06 / 0.06 / 0.05 | 0.00 / 0.00 / 0.00 |
| 195 | 2.23 / 2.22 / 2.23 | 0.05 / 0.05 / 0.04 | 0.00 / 0.00 / 0.00 |
| 170 | 2.16 / 2.16 / 2.16 | 0.05 / 0.04 / 0.04 | 0.00 / 0.00 / 0.00 |
| 145 | 2.09 / 2.10 / 2.09 | 0.05 / 0.05 / 0.04 | 0.00 / 0.00 / 0.00 |
| 125 | 2.04 / 2.04 / 2.04 | 0.05 / 0.04 / 0.04 | 0.00 / 0.00 / 0.00 |
| 105 | 1.98 / 1.98 / 1.98 | 0.05 / 0.05 / 0.05 | 0.00 / 0.00 / 0.00 |
| 90 | 1.93 / 1.94 / 1.94 | 0.05 / 0.05 / 0.05 | 0.00 / 0.00 / 0.00 |
| 75 | 1.89 / 1.89 / 1.90 | 0.05 / 0.06 / 0.05 | 0.00 / 0.00 / 0.00 |
| 62 | 1.84 / 1.84 / 1.85 | 0.06 / 0.05 / 0.04 | 0.00 / 0.00 / 0.00 |
| 50 | 1.80 / 1.80 / 1.81 | 0.06 / 0.05 / 0.04 | 0.00 / 0.00 / 0.00 |
| 40 | 1.77 / 1.77 / 1.78 | 0.05 / 0.04 / 0.03 | 0.00 / 0.00 / 0.00 |
